# A comparison of methods: MgCu2Se3O8 (part 2 of 2)

The nominal charges in MgCu2Se3O8 are Mg +2, Cu +1, Se +4 and O -2.

VASP's OUTCAR for polymorph S817, relaxed in r2SCAN+D3(BJ)
  FREE ENERGIE OF THE ION-ELECTRON SYSTEM (eV)
  ---------------------------------------------------
  free  energy   TOTEN  =      -132.91038015 eV
  energy  without entropy=     -132.91038015  energy(sigma->0) =     -132.91038015
 Edisp (eV)   -1.15200
  in kB      -3.33217    -3.11033    -3.22919    -0.07847    -0.11011    -0.12715
  external pressure =       -3.22 kB  Pullay stress =        0.00 kB
 VOLUME and BASIS-vectors are now :
 -----------------------------------------------------------------------------
  energy-cutoff  :      600.00
  volume of cell :      212.69
      direct lattice vectors                 reciprocal lattice vectors
     5.333828208 -0.014537979 -0.002536115     0.187378172 -0.027800698 -0.060270257
     0.939838426  6.331556647  0.001385631     0.000397607  0.157895099 -0.068887560
     2.431380576  2.740327584  6.295055732     0.000075402 -0.000045955  0.158845711
  length of vectors
     5.333848623  6.400930227  7.283456147     0.198786222  0.172268733  0.158845735

VASP's OUTCAR for polymorph S817, relaxed in r2SCAN+D4
  FREE ENERGIE OF THE ION-ELECTRON SYSTEM (eV)
  ---------------------------------------------------
  free  energy   TOTEN  =      -132.85515928 eV
  energy  without entropy=     -132.85515928  energy(sigma->0) =     -132.85515928
  Edisp (eV):   -1.09528
  in kB      -2.62193    -2.66736    -2.59352     0.02134     0.02053     0.00307
  external pressure =       -2.63 kB  Pullay stress =        0.00 kB
 VOLUME and BASIS-vectors are now :
 -----------------------------------------------------------------------------
  energy-cutoff  :      600.00
  volume of cell :      212.94
      direct lattice vectors                 reciprocal lattice vectors
     5.335296530 -0.021175624 -0.005672219     0.187257521 -0.027597474 -0.060153835
     0.932254350  6.333287426 -0.003509328     0.000553118  0.157776368 -0.068749706
     2.424949604  2.734229392  6.294398809     0.000169056  0.000063096  0.158778870
  length of vectors
     5.335341568  6.401534200  7.278450887     0.198608871  0.172105230  0.158778972

VASP's OUTCAR for polymorph S817, relaxed in r2SCAN+rVV10
  FREE ENERGIE OF THE ION-ELECTRON SYSTEM (eV)
  ---------------------------------------------------
  free  energy   TOTEN  =      -128.82632215 eV
  energy  without entropy=     -128.82632215  energy(sigma->0) =     -128.82632215
  in kB      -1.79316    -1.99320    -2.06935    -0.09913     0.17018    -0.09368
  external pressure =       -1.95 kB  Pullay stress =        0.00 kB
 VOLUME and BASIS-vectors are now :
 -----------------------------------------------------------------------------
  energy-cutoff  :      600.00
  volume of cell :      210.98
      direct lattice vectors                 reciprocal lattice vectors
     5.326867463  0.006744457 -0.041696171     0.187278471 -0.028179533 -0.061935264
     0.947862846  6.299228465  0.000080505    -0.000739079  0.158861690 -0.068724254
     2.484437713  2.725078302  6.272521294     0.001244931 -0.000189361  0.159014696
  length of vectors
     5.327034919  6.370143110  7.276194465     0.199256841  0.173091322  0.159019682

VASP's OUTCAR for Cu3Se2, relaxed in r2SCAN+D3(BJ)
  FREE ENERGIE OF THE ION-ELECTRON SYSTEM (eV)
  ---------------------------------------------------
  free  energy   TOTEN  =      -126.44661316 eV
  energy  without entropy=     -126.39682515  energy(sigma->0) =     -126.42171916
 Edisp (eV)   -2.09864
  in kB      -7.80328    -7.80328    -7.02330     0.00000     0.00000    -0.00000
  external pressure =       -7.54 kB  Pullay stress =        0.00 kB
 VOLUME and BASIS-vectors are now :
 -----------------------------------------------------------------------------
  energy-cutoff  :      600.00
  volume of cell :      169.13
      direct lattice vectors                 reciprocal lattice vectors
     0.000000000  0.000000000  4.294720326     0.000000000  0.000000000  0.232844033
     6.275490014  0.000000000  0.000000000     0.159350106  0.000000000  0.000000000
     0.000000000  6.275490014  0.000000000     0.000000000  0.159350106  0.000000000
  length of vectors
     4.294720326  6.275490014  6.275490014     0.232844033  0.159350106  0.159350106

VASP's OUTCAR for Cu3Se2, relaxed in r2SCAN+D4
  FREE ENERGIE OF THE ION-ELECTRON SYSTEM (eV)
  ---------------------------------------------------
  free  energy   TOTEN  =      -125.96934427 eV
  energy  without entropy=     -125.91993624  energy(sigma->0) =     -125.94464026
  Edisp (eV):   -1.60893
  in kB      -7.41956    -7.41956    -7.07729     0.00000     0.00000     0.00000
  external pressure =       -7.31 kB  Pullay stress =        0.00 kB
 VOLUME and BASIS-vectors are now :
 -----------------------------------------------------------------------------
  energy-cutoff  :      600.00
  volume of cell :      170.34
      direct lattice vectors                 reciprocal lattice vectors
     0.000000000  0.000000000  4.303099640     0.000000000  0.000000000  0.232390622
     6.291783691  0.000000000  0.000000000     0.158937441  0.000000000  0.000000000
     0.000000000  6.291783691  0.000000000     0.000000000  0.158937441  0.000000000
  length of vectors
     4.303099640  6.291783691  6.291783691     0.232390622  0.158937441  0.158937441

VASP's OUTCAR for Cu3Se2, relaxed in r2SCAN+rVV10
  FREE ENERGIE OF THE ION-ELECTRON SYSTEM (eV)
  ---------------------------------------------------
  free  energy   TOTEN  =      -121.79367615 eV
  energy  without entropy=     -121.74414135  energy(sigma->0) =     -121.76890875
  in kB      -7.04309    -7.04309    -6.35380     0.00000     0.00000     0.00000
  external pressure =       -6.81 kB  Pullay stress =        0.00 kB
 VOLUME and BASIS-vectors are now :
 -----------------------------------------------------------------------------
  energy-cutoff  :      600.00
  volume of cell :      170.53
      direct lattice vectors                 reciprocal lattice vectors
     0.000000000  0.000000000  4.305739586     0.000000000  0.000000000  0.232248138
     6.293253727  0.000000000  0.000000000     0.158900315  0.000000000  0.000000000
     0.000000000  6.293253727  0.000000000     0.000000000  0.158900315  0.000000000
  length of vectors
     4.305739586  6.293253727  6.293253727     0.232248138  0.158900315  0.158900315

VASP's OUTCAR for CuSeO3 (Pbca), relaxed in r2SCAN+D3(BJ)
  FREE ENERGIE OF THE ION-ELECTRON SYSTEM (eV)
  ---------------------------------------------------
  free  energy   TOTEN  =      -381.19008611 eV
  energy  without entropy=     -381.19008611  energy(sigma->0) =     -381.19008611
 Edisp (eV)   -3.78681
  in kB      -4.69709    -5.22204    -5.40075     0.00000     0.00000     0.00000
  external pressure =       -5.11 kB  Pullay stress =        0.00 kB
 VOLUME and BASIS-vectors are now :
 -----------------------------------------------------------------------------
  energy-cutoff  :      600.00
  volume of cell :      500.83
      direct lattice vectors                 reciprocal lattice vectors
    -5.933215541  0.000000000  0.000000000    -0.168542672 -0.000000000 -0.000000000
     0.000000000  0.000000000 -6.914633902    -0.000000000 -0.000000000 -0.144620816
     0.000000000-12.207531676  0.000000000    -0.000000000 -0.081916642 -0.000000000
  length of vectors
     5.933215541  6.914633902 12.207531676     0.168542672  0.144620816  0.081916642

VASP's OUTCAR for CuSeO3 (Pbca), relaxed in r2SCAN+D4
  FREE ENERGIE OF THE ION-ELECTRON SYSTEM (eV)
  ---------------------------------------------------
  free  energy   TOTEN  =      -381.18895734 eV
  energy  without entropy=     -381.18895734  energy(sigma->0) =     -381.18895734
  Edisp (eV):   -3.78151
  in kB      -3.88671    -4.39806    -4.60085     0.00000     0.00000     0.00000
  external pressure =       -4.30 kB  Pullay stress =        0.00 kB
 VOLUME and BASIS-vectors are now :
 -----------------------------------------------------------------------------
  energy-cutoff  :      600.00
  volume of cell :      501.39
      direct lattice vectors                 reciprocal lattice vectors
    -5.934925317  0.000000000  0.000000000    -0.168494117 -0.000000000 -0.000000000
     0.000000000  0.000000000 -6.919865974    -0.000000000 -0.000000000 -0.144511469
     0.000000000-12.208569354  0.000000000    -0.000000000 -0.081909679 -0.000000000
  length of vectors
     5.934925317  6.919865974 12.208569354     0.168494117  0.144511469  0.081909679

VASP's OUTCAR for CuSeO3 (Pbca), relaxed in r2SCAN+rVV10
  FREE ENERGIE OF THE ION-ELECTRON SYSTEM (eV)
  ---------------------------------------------------
  free  energy   TOTEN  =      -369.20892887 eV
  energy  without entropy=     -369.20892887  energy(sigma->0) =     -369.20892887
  in kB      -4.90536    -5.27463    -5.63263     0.00000     0.00000    -0.00000
  external pressure =       -5.27 kB  Pullay stress =        0.00 kB
 VOLUME and BASIS-vectors are now :
 -----------------------------------------------------------------------------
  energy-cutoff  :      600.00
  volume of cell :      498.90
      direct lattice vectors                 reciprocal lattice vectors
    -5.933946392  0.000000000  0.000000000    -0.168521913 -0.000000000 -0.000000000
     0.000000000  0.000000000 -6.888935477    -0.000000000 -0.000000000 -0.145160309
     0.000000000-12.204338243  0.000000000    -0.000000000 -0.081938076 -0.000000000
  length of vectors
     5.933946392  6.888935477 12.204338243     0.168521913  0.145160309  0.081938076

VASP's OUTCAR for CuSe2, relaxed in r2SCAN+D3(BJ)
  FREE ENERGIE OF THE ION-ELECTRON SYSTEM (eV)
  ---------------------------------------------------
  free  energy   TOTEN  =      -161.89367684 eV
  energy  without entropy=     -161.84856280  energy(sigma->0) =     -161.87111982
 Edisp (eV)   -2.41343
  in kB      -3.96987    -3.96987    -3.96987    -0.00000     0.00000     0.00000
  external pressure =       -3.97 kB  Pullay stress =        0.00 kB
 VOLUME and BASIS-vectors are now :
 -----------------------------------------------------------------------------
  energy-cutoff  :      600.00
  volume of cell :      224.88
      direct lattice vectors                 reciprocal lattice vectors
     6.081091680  0.000000000  0.000000000     0.164444158  0.000000000  0.000000000
     0.000000000  6.081091680  0.000000000     0.000000000  0.164444158  0.000000000
     0.000000000  0.000000000  6.081091680     0.000000000  0.000000000  0.164444158
  length of vectors
     6.081091680  6.081091680  6.081091680     0.164444158  0.164444158  0.164444158

VASP's OUTCAR for CuSe2, relaxed in r2SCAN+D4
  FREE ENERGIE OF THE ION-ELECTRON SYSTEM (eV)
  ---------------------------------------------------
  free  energy   TOTEN  =      -161.41907098 eV
  energy  without entropy=     -161.37390076  energy(sigma->0) =     -161.39648587
  Edisp (eV):   -1.92489
  in kB      -4.19443    -4.19443    -4.19443     0.00000     0.00000    -0.00000
  external pressure =       -4.19 kB  Pullay stress =        0.00 kB
 VOLUME and BASIS-vectors are now :
 -----------------------------------------------------------------------------
  energy-cutoff  :      600.00
  volume of cell :      226.32
      direct lattice vectors                 reciprocal lattice vectors
     6.094065222  0.000000000  0.000000000     0.164094076  0.000000000  0.000000000
     0.000000000  6.094065222  0.000000000     0.000000000  0.164094076  0.000000000
     0.000000000  0.000000000  6.094065222     0.000000000  0.000000000  0.164094076
  length of vectors
     6.094065222  6.094065222  6.094065222     0.164094076  0.164094076  0.164094076

VASP's OUTCAR for CuSe2, relaxed in r2SCAN+rVV10
  FREE ENERGIE OF THE ION-ELECTRON SYSTEM (eV)
  ---------------------------------------------------
  free  energy   TOTEN  =      -157.24418166 eV
  energy  without entropy=     -157.19885667  energy(sigma->0) =     -157.22151916
  in kB      -3.91138    -3.91138    -3.91138     0.00000     0.00000     0.00000
  external pressure =       -3.91 kB  Pullay stress =        0.00 kB
 VOLUME and BASIS-vectors are now :
 -----------------------------------------------------------------------------
  energy-cutoff  :      600.00
  volume of cell :      226.75
      direct lattice vectors                 reciprocal lattice vectors
     6.097917066 -0.000000000  0.000000000     0.163990423  0.000000000  0.000000000
     0.000000000  6.097917066  0.000000000     0.000000000  0.163990423 -0.000000000
     0.000000000  0.000000000  6.097917066    -0.000000000  0.000000000  0.163990423
  length of vectors
     6.097917066  6.097917066  6.097917066     0.163990423  0.163990423  0.163990423

VASP's OUTCAR for MgSeO3, relaxed in r2SCAN+D3(BJ)
  FREE ENERGIE OF THE ION-ELECTRON SYSTEM (eV)
  ---------------------------------------------------
  free  energy   TOTEN  =      -735.41200983 eV
  energy  without entropy=     -735.41200983  energy(sigma->0) =     -735.41200983
 Edisp (eV)   -6.92162
  in kB      -1.59891    -1.60016    -1.67844     0.00000     0.00000     0.02534
  external pressure =       -1.63 kB  Pullay stress =        0.00 kB
 VOLUME and BASIS-vectors are now :
 -----------------------------------------------------------------------------
  energy-cutoff  :      600.00
  volume of cell :     1067.79
      direct lattice vectors                 reciprocal lattice vectors
     7.751431980 -4.965235851 -0.000725297     0.064506495 -0.100700151  0.024412489
     7.751431980  4.965235851 -0.000725297     0.064506495  0.100700151  0.024412489
    -5.249989945 -0.000000000 13.872343981     0.000006745  0.000000000  0.072088424
  length of vectors
     9.205338957  9.205338957 14.832542667     0.122055634  0.122055634  0.072088424

VASP's OUTCAR for MgSeO3, relaxed in r2SCAN+D4
  FREE ENERGIE OF THE ION-ELECTRON SYSTEM (eV)
  ---------------------------------------------------
  free  energy   TOTEN  =      -734.62353531 eV
  energy  without entropy=     -734.62353531  energy(sigma->0) =     -734.62353531
  Edisp (eV):   -6.11397
  in kB      -1.56082    -1.61098    -1.67938     0.00000     0.00000     0.03402
  external pressure =       -1.62 kB  Pullay stress =        0.00 kB
 VOLUME and BASIS-vectors are now :
 -----------------------------------------------------------------------------
  energy-cutoff  :      600.00
  volume of cell :     1070.97
      direct lattice vectors                 reciprocal lattice vectors
     7.760957643 -4.968857473  0.000383210     0.064423835 -0.100626754  0.024378416
     7.760957643  4.968857473  0.000383210     0.064423835  0.100626754  0.024378416
    -5.254456550 -0.000000000 13.885736084    -0.000003556  0.000000000  0.072015002
  length of vectors
     9.215313792  9.215313792 14.846648788     0.121944583  0.121944583  0.072015002

VASP's OUTCAR for MgSeO3, relaxed in r2SCAN+rVV10
  FREE ENERGIE OF THE ION-ELECTRON SYSTEM (eV)
  ---------------------------------------------------
  free  energy   TOTEN  =      -715.04429759 eV
  energy  without entropy=     -715.04429759  energy(sigma->0) =     -715.04429759
  in kB      -1.93250    -1.96933    -1.77994     0.00000    -0.00000     0.07492
  external pressure =       -1.89 kB  Pullay stress =        0.00 kB
 VOLUME and BASIS-vectors are now :
 -----------------------------------------------------------------------------
  energy-cutoff  :      600.00
  volume of cell :     1069.12
      direct lattice vectors                 reciprocal lattice vectors
     7.754224053 -4.968600543 -0.005639674     0.064498697 -0.100631958  0.024354508
     7.754224053  4.968600543 -0.005639674     0.064498697  0.100631958  0.024354508
    -5.240491145 -0.000000000 13.878533380     0.000052419 -0.000000000  0.072073516
  length of vectors
     9.209506709  9.209506709 14.834973415     0.121983667  0.121983667  0.072073535

VASP's OUTCAR for CuSeO3 (P-1), relaxed in r2SCAN+D3(BJ)
  FREE ENERGIE OF THE ION-ELECTRON SYSTEM (eV)
  ---------------------------------------------------
  free  energy   TOTEN  =      -285.79351410 eV
  energy  without entropy=     -285.79351410  energy(sigma->0) =     -285.79351410
 Edisp (eV)   -2.73245
  in kB      -6.48032    -6.63922    -6.38691     0.16104     0.01120     0.07266
  external pressure =       -6.50 kB  Pullay stress =        0.00 kB
 VOLUME and BASIS-vectors are now :
 -----------------------------------------------------------------------------
  energy-cutoff  :      600.00
  volume of cell :      390.36
      direct lattice vectors                 reciprocal lattice vectors
     4.719176434 -0.006439374 -0.002370596     0.211891948 -0.004755250 -0.005859959
     0.190897869  8.492666905  0.011086612     0.000136805  0.117807794 -0.047667579
     0.357972034  3.942514468  9.744734620     0.000051391 -0.000135187  0.102672327
  length of vectors
     4.719181423  8.494819367 10.518147038     0.212026294  0.127086164  0.102672429

VASP's OUTCAR for CuSeO3 (P-1), relaxed in r2SCAN+D4
  FREE ENERGIE OF THE ION-ELECTRON SYSTEM (eV)
  ---------------------------------------------------
  free  energy   TOTEN  =      -285.80456200 eV
  energy  without entropy=     -285.80456200  energy(sigma->0) =     -285.80456200
  Edisp (eV):   -2.73191
  in kB      -6.91146    -7.18083    -6.94646     0.16383     0.03177     0.09566
  external pressure =       -7.01 kB  Pullay stress =        0.00 kB
 VOLUME and BASIS-vectors are now :
 -----------------------------------------------------------------------------
  energy-cutoff  :      600.00
  volume of cell :      392.82
      direct lattice vectors                 reciprocal lattice vectors
     4.719824166 -0.008363580 -0.003472328     0.211859812 -0.004637904 -0.005803660
     0.187502844  8.541079175  0.019231087     0.000172516  0.117184973 -0.047760352
     0.354165838  3.974305301  9.752649212     0.000075090 -0.000232726  0.102628354
  length of vectors
     4.719832853  8.543158703 10.537300542     0.211990029  0.126544060  0.102628645

VASP's OUTCAR for CuSeO3 (P-1), relaxed in r2SCAN+rVV10
  FREE ENERGIE OF THE ION-ELECTRON SYSTEM (eV)
  ---------------------------------------------------
  free  energy   TOTEN  =      -276.82755689 eV
  energy  without entropy=     -276.82755689  energy(sigma->0) =     -276.82755689
  in kB      -4.38610    -4.42366    -4.35988    -0.04798    -0.03884     0.19889
  external pressure =       -4.39 kB  Pullay stress =        0.00 kB
 VOLUME and BASIS-vectors are now :
 -----------------------------------------------------------------------------
  energy-cutoff  :      600.00
  volume of cell :      384.58
      direct lattice vectors                 reciprocal lattice vectors
     4.714674172 -0.010086931  0.017276151     0.212110649 -0.005612618 -0.005163998
     0.220338530  8.385884769 -0.064024033     0.000432014  0.118866404 -0.048495029
     0.340746070  3.955102479  9.697406522    -0.000375028  0.000794777  0.102809381
  length of vectors
     4.714716615  8.389023275 10.478484468     0.212247723  0.128379034  0.102813137

VASP's OUTCAR for CuSe, relaxed in r2SCAN+D3(BJ)
  FREE ENERGIE OF THE ION-ELECTRON SYSTEM (eV)
  ---------------------------------------------------
  free  energy   TOTEN  =      -155.54215482 eV
  energy  without entropy=     -155.52390963  energy(sigma->0) =     -155.53303222
 Edisp (eV)   -2.26812
  in kB      -3.88308    -7.99728    -6.68448     0.00000     0.00000     0.00000
  external pressure =       -6.19 kB  Pullay stress =        0.00 kB
 VOLUME and BASIS-vectors are now :
 -----------------------------------------------------------------------------
  energy-cutoff  :      600.00
  volume of cell :      230.36
      direct lattice vectors                 reciprocal lattice vectors
    -3.862142346 -0.000000000  0.000000000    -0.258923652 -0.142218295 -0.000000000
    -1.931071173  3.515722083  0.000000000    -0.000000000  0.284436590  0.000000000
     0.000000000  0.000000000-16.965276399    -0.000000000  0.000000000 -0.058943926
  length of vectors
     3.862142346  4.011151660 16.965276399     0.295410732  0.284436590  0.058943926

VASP's OUTCAR for CuSe, relaxed in r2SCAN+D4
  FREE ENERGIE OF THE ION-ELECTRON SYSTEM (eV)
  ---------------------------------------------------
  free  energy   TOTEN  =      -155.07412256 eV
  energy  without entropy=     -155.05553126  energy(sigma->0) =     -155.06482691
  Edisp (eV):   -1.78984
  in kB      -1.92885    -6.18375    -5.12387     0.00000     0.00000     0.00000
  external pressure =       -4.41 kB  Pullay stress =        0.00 kB
 VOLUME and BASIS-vectors are now :
 -----------------------------------------------------------------------------
  energy-cutoff  :      600.00
  volume of cell :      231.52
      direct lattice vectors                 reciprocal lattice vectors
    -3.871441022 -0.000000000  0.000000000    -0.258301752 -0.142213894 -0.000000000
    -1.935720511  3.515830873  0.000000000    -0.000000000  0.284427788  0.000000000
     0.000000000  0.000000000-17.009341160    -0.000000000  0.000000000 -0.058791225
  length of vectors
     3.871441022  4.013487340 17.009341160     0.294863675  0.284427788  0.058791225

VASP's OUTCAR for CuSe, relaxed in r2SCAN+rVV10
  FREE ENERGIE OF THE ION-ELECTRON SYSTEM (eV)
  ---------------------------------------------------
  free  energy   TOTEN  =      -150.34847068 eV
  energy  without entropy=     -150.33551920  energy(sigma->0) =     -150.34199494
  in kB      -0.88679    -5.65136    -4.12220     0.00000     0.00000     0.00000
  external pressure =       -3.55 kB  Pullay stress =        0.00 kB
 VOLUME and BASIS-vectors are now :
 -----------------------------------------------------------------------------
  energy-cutoff  :      600.00
  volume of cell :      231.65
      direct lattice vectors                 reciprocal lattice vectors
    -3.869762944  0.000000000  0.000000000    -0.258413762 -0.141978942 -0.000000000
    -1.934881472  3.521648998  0.000000000     0.000000000  0.283957885  0.000000000
     0.000000000  0.000000000-16.998458697     0.000000000  0.000000000 -0.058828863
  length of vectors
     3.869762944  4.018180929 16.998458697     0.294848592  0.283957885  0.058828863

VASP's OUTCAR for Cu9Se5, relaxed in r2SCAN+D3(BJ)
  FREE ENERGIE OF THE ION-ELECTRON SYSTEM (eV)
  ---------------------------------------------------
  free  energy   TOTEN  =      -173.79671189 eV
  energy  without entropy=     -173.77490625  energy(sigma->0) =     -173.78580907
 Edisp (eV)   -3.05769
  in kB      -7.62286    -7.62286    -8.58522    -0.00003    -0.00000    -0.00000
  external pressure =       -7.94 kB  Pullay stress =        0.00 kB
 VOLUME and BASIS-vectors are now :
 -----------------------------------------------------------------------------
  energy-cutoff  :      600.00
  volume of cell :      225.23
      direct lattice vectors                 reciprocal lattice vectors
    -0.000000000 -0.000000000 -5.617351377    -0.111671437 -0.000000000 -0.178019841
     4.477420665 -4.477420665 -2.808675689     0.111671437 -0.111671437  0.000000000
    -4.477420665 -4.477420665  2.808675689    -0.111671437 -0.111671437  0.000000000
  length of vectors
     5.617351377  6.926994352  6.926994352     0.210146553  0.157927261  0.157927261

VASP's OUTCAR for Cu9Se5, relaxed in r2SCAN+D4
  FREE ENERGIE OF THE ION-ELECTRON SYSTEM (eV)
  ---------------------------------------------------
  free  energy   TOTEN  =      -173.07533196 eV
  energy  without entropy=     -173.05344535  energy(sigma->0) =     -173.06438865
  Edisp (eV):   -2.31460
  in kB      -8.01405    -8.01405    -9.00722    -0.00003    -0.00000     0.00000
  external pressure =       -8.35 kB  Pullay stress =        0.00 kB
 VOLUME and BASIS-vectors are now :
 -----------------------------------------------------------------------------
  energy-cutoff  :      600.00
  volume of cell :      227.28
      direct lattice vectors                 reciprocal lattice vectors
    -0.000000000 -0.000000000 -5.650309444    -0.111491007  0.000000000 -0.176981457
     4.484666662 -4.484666662 -2.825154722     0.111491007 -0.111491007  0.000000000
    -4.484666662 -4.484666662  2.825154722    -0.111491007 -0.111491007  0.000000000
  length of vectors
     5.650309444  6.943051875  6.943051875     0.209171415  0.157672093  0.157672093

VASP's OUTCAR for Cu9Se5, relaxed in r2SCAN+rVV10
  FREE ENERGIE OF THE ION-ELECTRON SYSTEM (eV)
  ---------------------------------------------------
  free  energy   TOTEN  =      -167.07686673 eV
  energy  without entropy=     -167.05480374  energy(sigma->0) =     -167.06583524
  in kB      -7.94813    -7.94813    -8.84946     0.00003    -0.00000     0.00000
  external pressure =       -8.25 kB  Pullay stress =        0.00 kB
 VOLUME and BASIS-vectors are now :
 -----------------------------------------------------------------------------
  energy-cutoff  :      600.00
  volume of cell :      227.92
      direct lattice vectors                 reciprocal lattice vectors
    -0.000000000 -0.000000000 -5.660815639    -0.111438204  0.000000000 -0.176652988
     4.486791604 -4.486791604 -2.830407820     0.111438204 -0.111438204  0.000000000
    -4.486791604 -4.486791604  2.830407820    -0.111438204 -0.111438204  0.000000000
  length of vectors
     5.660815639  6.947935393  6.947935393     0.208865391  0.157597420  0.157597420

VASP's OUTCAR for SeO2 gas, relaxed in r2SCAN+D3(BJ)
  FREE ENERGIE OF THE ION-ELECTRON SYSTEM (eV)
  ---------------------------------------------------
  free  energy   TOTEN  =       -27.31605926 eV
  energy  without entropy=      -27.31605926  energy(sigma->0) =      -27.31605926
 Edisp (eV)   -0.01006
  in kB      -0.03732    -0.03446    -0.04935    -0.00560    -0.00912    -0.00807
  external pressure =       -0.04 kB  Pullay stress =        0.00 kB
 VOLUME and BASIS-vectors are now :
 -----------------------------------------------------------------------------
  energy-cutoff  :      600.00
  volume of cell :     2122.99
      direct lattice vectors                 reciprocal lattice vectors
    12.695640000 -0.000000000 -0.000000000     0.078767199 -0.000000000 -0.000000000
     0.000000000 12.916250000  0.000000000     0.000000000  0.077421852 -0.000000000
     0.000000000  0.000000000 12.946640000     0.000000000 -0.000000000  0.077240118
  length of vectors
    12.695640000 12.916250000 12.946640000     0.078767199  0.077421852  0.077240118

VASP's OUTCAR for SeO2 gas, relaxed in r2SCAN+D4
  FREE ENERGIE OF THE ION-ELECTRON SYSTEM (eV)
  ---------------------------------------------------
  free  energy   TOTEN  =       -27.31687349 eV
  energy  without entropy=      -27.31687349  energy(sigma->0) =      -27.31687349
  Edisp (eV):   -0.01088
  in kB      -0.03767    -0.03487    -0.04980    -0.00585    -0.00929    -0.00805
  external pressure =       -0.04 kB  Pullay stress =        0.00 kB
 VOLUME and BASIS-vectors are now :
 -----------------------------------------------------------------------------
  energy-cutoff  :      600.00
  volume of cell :     2122.99
      direct lattice vectors                 reciprocal lattice vectors
    12.695640000 -0.000000000 -0.000000000     0.078767199 -0.000000000 -0.000000000
     0.000000000 12.916250000  0.000000000     0.000000000  0.077421852 -0.000000000
     0.000000000  0.000000000 12.946640000     0.000000000 -0.000000000  0.077240118
  length of vectors
    12.695640000 12.916250000 12.946640000     0.078767199  0.077421852  0.077240118

VASP's OUTCAR for SeO2 gas, relaxed in r2SCAN+rVV10
  FREE ENERGIE OF THE ION-ELECTRON SYSTEM (eV)
  ---------------------------------------------------
  free  energy   TOTEN  =       -26.50322958 eV
  energy  without entropy=      -26.50322958  energy(sigma->0) =      -26.50322958
  in kB      -0.03895    -0.03823    -0.05064    -0.00830    -0.01180    -0.01026
  external pressure =       -0.04 kB  Pullay stress =        0.00 kB
 VOLUME and BASIS-vectors are now :
 -----------------------------------------------------------------------------
  energy-cutoff  :      600.00
  volume of cell :     2122.99
      direct lattice vectors                 reciprocal lattice vectors
    12.695640000  0.000000000  0.000000000     0.078767199 -0.000000000 -0.000000000
     0.000000000 12.916250000 -0.000000000    -0.000000000  0.077421852  0.000000000
     0.000000000 -0.000000000 12.946640000    -0.000000000  0.000000000  0.077240118
  length of vectors
    12.695640000 12.916250000 12.946640000     0.078767199  0.077421852  0.077240118

VASP's OUTCAR for Cu2O, relaxed in r2SCAN+D3(BJ)
  FREE ENERGIE OF THE ION-ELECTRON SYSTEM (eV)
  ---------------------------------------------------
  free  energy   TOTEN  =       -59.30276295 eV
  energy  without entropy=      -59.30276295  energy(sigma->0) =      -59.30276295
 Edisp (eV)   -0.89732
  in kB     -11.33620   -11.33620   -11.33620    -0.00000     0.00000    -0.00000
  external pressure =      -11.34 kB  Pullay stress =        0.00 kB
 VOLUME and BASIS-vectors are now :
 -----------------------------------------------------------------------------
  energy-cutoff  :      600.00
  volume of cell :       75.58
      direct lattice vectors                 reciprocal lattice vectors
     4.227932947  0.000000000  0.000000000     0.236522200  0.000000000  0.000000000
     0.000000000  4.227932947  0.000000000     0.000000000  0.236522200  0.000000000
     0.000000000  0.000000000  4.227932947     0.000000000  0.000000000  0.236522200
  length of vectors
     4.227932947  4.227932947  4.227932947     0.236522200  0.236522200  0.236522200

VASP's OUTCAR for Cu2O, relaxed in r2SCAN+D4
  FREE ENERGIE OF THE ION-ELECTRON SYSTEM (eV)
  ---------------------------------------------------
  free  energy   TOTEN  =       -59.15970428 eV
  energy  without entropy=      -59.15970428  energy(sigma->0) =      -59.15970428
  Edisp (eV):   -0.75138
  in kB     -10.99230   -10.99230   -10.99230    -0.00000     0.00000    -0.00000
  external pressure =      -10.99 kB  Pullay stress =        0.00 kB
 VOLUME and BASIS-vectors are now :
 -----------------------------------------------------------------------------
  energy-cutoff  :      600.00
  volume of cell :       75.88
      direct lattice vectors                 reciprocal lattice vectors
     4.233670622 -0.000000000  0.000000000     0.236201653  0.000000000  0.000000000
     0.000000000  4.233670622  0.000000000     0.000000000  0.236201653 -0.000000000
     0.000000000  0.000000000  4.233670622    -0.000000000  0.000000000  0.236201653
  length of vectors
     4.233670622  4.233670622  4.233670622     0.236201653  0.236201653  0.236201653

VASP's OUTCAR for Cu2O, relaxed in r2SCAN+rVV10
  FREE ENERGIE OF THE ION-ELECTRON SYSTEM (eV)
  ---------------------------------------------------
  free  energy   TOTEN  =       -56.65848760 eV
  energy  without entropy=      -56.65848760  energy(sigma->0) =      -56.65848760
  in kB     -12.16392   -12.16392   -12.16392     0.00000     0.00000     0.00000
  external pressure =      -12.16 kB  Pullay stress =        0.00 kB
 VOLUME and BASIS-vectors are now :
 -----------------------------------------------------------------------------
  energy-cutoff  :      600.00
  volume of cell :       75.88
      direct lattice vectors                 reciprocal lattice vectors
     4.233531624  0.000000000  0.000000000     0.236209408  0.000000000  0.000000000
     0.000000000  4.233531624  0.000000000     0.000000000  0.236209408  0.000000000
     0.000000000  0.000000000  4.233531624     0.000000000  0.000000000  0.236209408
  length of vectors
     4.233531624  4.233531624  4.233531624     0.236209408  0.236209408  0.236209408
